# Local structure and the atoms' vibrations: Sr6Eu3Mn2CoCl24, polymorph F1

The nominal charges in Sr6Eu3Mn2CoCl24 are Sr +2, Eu +2, Mn +2, Co +2 and Cl -1.

Local structure and the atoms' vibrations of polymorph F1: near contacts, from the learned potential's harmonic phonons
Polymorph F1 is an ensemble of orderings, and the values are those of ordering F1-161 (P1, 36 atoms) alone. It stands for 64% of the weight at 300 K, which is its own and that of any other orderings that weren't calculated and are assigned to it. It is periodic, so disorder among the sites isn't included.
| Pair | Contacts in the primitive cell | Mean length (Å) | Static variance (Å²) | Thermal σ² at 20 K (Å²) | At 300 K | Range of lengths (Å) | Range of σ² at 300 K |
| --- | --- | --- | --- | --- | --- | --- | --- |
| Mn–Cl | 12 | 2.583 | 0.0036 | 0.0045 | 0.0134 | 2.504 to 2.670 | 0.0089 to 0.0178 |
| Co–Cl | 4 | 2.279 | 0.0000 | 0.0025 | 0.0043 | 2.275 to 2.283 | 0.0043 to 0.0044 |
| Sr–Cl | 48 | 3.006 | 0.0067 | 0.0046 | 0.0159 | 2.908 to 3.304 | 0.0098 to 0.0474 |
| Eu–Cl | 24 | 2.990 | 0.0030 | 0.0041 | 0.0145 | 2.903 to 3.105 | 0.0099 to 0.0236 |

The atoms' vibrations in ordering F1-161, where β is the reduced partition function ratio for a nominal isotope one unit heavier than the element's mean mass
| Element | Kinetic energy at 300 K (meV) | Mean force constant (N/m) | 1000 ln β per mass unit at 300 K | At 600 K |
| --- | --- | --- | --- | --- |
| Cl | 40.92 | 61 | 2.27 | 0.58 |
| Mn | 40.45 | 74 | 1.15 | 0.29 |
| Co | 41.88 | 150 | 2.00 | 0.51 |
| Sr | 39.82 | 73 | 0.45 | 0.11 |
| Eu | 39.39 | 75 | 0.16 | 0.04 |

Limits and warnings
The motion is harmonic, so the peaks are symmetric. These values have no error bar of their own.
The potential has no spins, so magnetic order, its heat capacity and its coupling to the lattice are left out.
In ordering F1-161 48% of the rms force at 600 K isn't harmonic, so its values at that temperature and above are rough.
For Mn in ordering F1-161 45% of the rms force isn't harmonic at 300 K, so that element's motion is rough from there.
In ordering F1-895 50% of the rms force at 600 K isn't harmonic, so its values at that temperature and above are rough.
For Mn in ordering F1-895 50% of the rms force isn't harmonic at 300 K, so that element's motion is rough from there.
No separate long-range electric term is added to the phonons, so the splitting of longitudinal from transverse optical modes is missing at Γ and rough near it.
Neutrons are strongly absorbed by natural Eu, and that absorption is left out.

Wall time and hardware
The phonons, the pair distributions and the neutron spectra together, in the learned potential, for ordering F1-161 (36 atoms in the cell): 21 s on one H100 and 20 CPU cores, both shared with up to five other calculations.
The phonons, the pair distributions and the neutron spectra together, in the learned potential, for ordering F1-895 (36 atoms in the cell): 15 s on one H100 and 20 CPU cores, both shared with up to five other calculations.
